# Charges and bonding: TaVCu18As3PO24, polymorph F1

Calculated with VASP (r²SCAN+rVV10, r²SCAN and HSE06).

The nominal charges in TaVCu18As3PO24 are Ta +5, V +5, Cu +1, As +5, P +5 and O -2.

Charges and bonding of TaVCu18As3PO24 in polymorph F1
Orderings: F1-7 (P1), 48 atoms, standing for 47% of the weight at 300 K; F1-1 (P1), 48 atoms, standing for 47% of the weight at 300 K
Each share includes any other orderings that were assigned to it
Method: Bader basins of the density in r²SCAN with rVV10, by critic2
Means are weighted over the orderings

Bader charges (e) and basin volumes (Å³), as each element's mean (± is the change with lighter settings and to HSE06, and at least 0.01)
Ta: +2.76 ± 0.06, nominal charge +5, volume 10.8
V: +2.15 ± 0.09, nominal charge +5, volume 7.7
Cu: +0.66 ± 0.01, nominal charge +1, volume 13.0, sites from +0.52 to +0.79
As: +2.76 ± 0.07, nominal charge +5, volume 7.8, sites from +2.74 to +2.77
P: +3.74 ± 0.02, nominal charge +5, volume 3.0
O: -1.20 ± 0.01, nominal charge -2, volume 13.0, sites from -1.45 to -1.00
Nominal charges are assumed with the formula, for every polymorph alike, and need not be this structure's oxidation states

Hirshfeld charges (e), as each element's mean
Ta +0.57, V +0.43, Cu +0.21, As +0.68, P +0.39, O -0.30

Least density on the line between neighbours (e/Å³), as a mean, with their mean distance and the ELF there
P–O: 1.49 at 1.54 Å, ELF 0.80
As–O: 1.33 at 1.70 Å, ELF 0.74
V–O: 1.25 at 1.74 Å, ELF 0.31
Ta–O: 1.08 at 1.94 Å, ELF 0.30
Cu–O: 0.63 at 1.95 Å, ELF 0.17
Cu–Cu: 0.19 at 2.72 Å, ELF 0.16

Range of the smooth density's electrostatic energy at the nuclei, among each element's sites (eV; not core levels: no exchange, correlation or one-centre terms)
F1-7 (P1): Ta 0.00, V 0.00, Cu 0.93, As 0.12, P 0.00, O 1.21
F1-1 (P1): Ta 0.00, V 0.00, Cu 0.87, As 0.12, P 0.00, O 1.22

Wall time and hardware
Rough PBE steps, only to start the orbitals (for the charges), in VASP at 600 eV, 48 atoms of F1-7 (P1), 8 k-points, 256 bands: 257 s on 16 CPU cores (AMD EPYC)
r²SCAN+rVV10, self-consistent (for the charges), in VASP at 600 eV, 48 atoms of F1-7 (P1), 8 k-points, 256 bands: 473 s on 16 CPU cores (AMD EPYC)
r²SCAN+rVV10, ELF of converged orbitals (for the charges), in VASP at 600 eV, 48 atoms of F1-7 (P1), 8 k-points, 256 bands: 9 s on 16 CPU cores (AMD EPYC)
Rough PBE steps, only to start the orbitals (for the charges' error bars), in VASP at 500 eV, 48 atoms of F1-7 (P1), 8 k-points, 253 bands: 282 s on 16 CPU cores (AMD EPYC)
r²SCAN, self-consistent (for the charges' error bars), in VASP at 500 eV, 48 atoms of F1-7 (P1), 8 k-points, 253 bands: 447 s on 16 CPU cores (AMD EPYC)
HSE06, self-consistent from converged r²SCAN orbitals (for the charges' error bars), in VASP at 500 eV, 48 atoms of F1-7 (P1), 8 k-points, 228 bands: 13020 s on 16 CPU cores (AMD EPYC)
Rough PBE steps, only to start the orbitals (for the charges), in VASP at 600 eV, 48 atoms of F1-1 (P1), 8 k-points, 256 bands: 450 s on 16 CPU cores (AMD EPYC)
r²SCAN+rVV10, self-consistent (for the charges), in VASP at 600 eV, 48 atoms of F1-1 (P1), 8 k-points, 256 bands: 715 s on 16 CPU cores (AMD EPYC)
r²SCAN+rVV10, ELF of converged orbitals (for the charges), in VASP at 600 eV, 48 atoms of F1-1 (P1), 8 k-points, 256 bands: 14 s on 16 CPU cores (AMD EPYC)
Rough PBE steps, only to start the orbitals (for the charges' error bars), in VASP at 500 eV, 48 atoms of F1-1 (P1), 8 k-points, 253 bands: 300 s on 16 CPU cores (AMD EPYC)
r²SCAN, self-consistent (for the charges' error bars), in VASP at 500 eV, 48 atoms of F1-1 (P1), 8 k-points, 253 bands: 527 s on 16 CPU cores (AMD EPYC)
HSE06, self-consistent from converged r²SCAN orbitals (for the charges' error bars), in VASP at 500 eV, 48 atoms of F1-1 (P1), 8 k-points, 228 bands: 17209 s on 16 CPU cores (AMD EPYC)
Bader basins in critic2, 48 atoms of F1-7 (P1), grid 120×120×144: 8.5 s with 16 CPU threads (AMD EPYC)
Hirshfeld charges in critic2, 48 atoms of F1-7 (P1), grid 120×120×144: 14.7 s with 16 CPU threads (AMD EPYC)
Bader basins in critic2, 48 atoms of F1-1 (P1), grid 120×120×144: 8.3 s with 16 CPU threads (AMD EPYC)
Hirshfeld charges in critic2, 48 atoms of F1-1 (P1), grid 120×120×144: 19.3 s with 16 CPU threads (AMD EPYC)
